# More states and competing phases in DFT: K6Rb6Tl6Hg7Au7F32

DFT here is VASP in r²SCAN+rVV10.

Hg3Au13, as DFT relaxed it:
Amm2; a 7.973, b 8.467, c 8.491, α 90.0, β 90.0, γ 90.0
Hg 4c 0.254 0.000 0.004
Hg 2a 0.000 0.000 0.741
Au 8f 0.252 0.750 0.251
Au 4c 0.251 0.000 0.497
Au 4d 0.000 0.750 0.498
Au 2a 0.000 0.000 0.253
Au 2b 0.500 0.000 0.747
Au 4e 0.500 0.754 0.501
Au 2b 0.500 0.000 0.255
Hg has 12 neighbours at 2.88–3.04 Å; Au has 12 neighbours at 2.86–3.05 Å.

The relaxation of Hg3Au13 on the coarser k-mesh, printed by the script:
step   energy/eV  volume/Å³  force/(eV/Å)  pressure/GPa  cycles
   1  -788.21508    295.259        0.0781        -3.659      10
   2  -788.31653    286.288        0.0122         0.243      12
   3  -788.29441      286.2        0.0233         0.258      11
   4  -788.31802    286.901        0.0048        -0.074      11
   5  -788.31805     286.78        0.0027         -0.07      13
   6  -788.31805      286.6         0.002         0.078      15

VASP's OSZICAR for Hg3Au13, on the final 6×6×4 k-mesh:
       N       E                     dE             d eps       ncg     rms          rms(c)
DAV:   1    -0.788353752029E+03   -0.78835E+03   -0.62856E+00 19868   0.175E+01    0.132E+01
DAV:   2    -0.788226072642E+03    0.12768E+00   -0.64220E-01 26244   0.686E+00    0.923E+00
DAV:   3    -0.788234100947E+03   -0.80283E-02   -0.21999E-01 24940   0.299E+00    0.962E-01
DAV:   4    -0.788223359391E+03    0.10742E-01   -0.42695E-02 22180   0.202E+00    0.321E-01
DAV:   5    -0.788223779426E+03   -0.42004E-03   -0.32647E-03 26692   0.505E-01    0.123E-01
DAV:   6    -0.788223841034E+03   -0.61608E-04   -0.22252E-04 25476   0.102E-01    0.544E-02
DAV:   7    -0.788223870947E+03   -0.29913E-04   -0.18701E-05 10812   0.419E-02    0.250E-02
DAV:   8    -0.788223882487E+03   -0.11540E-04   -0.77216E-06  9196   0.254E-02    0.126E-02
DAV:   9    -0.788223884260E+03   -0.17733E-05   -0.35400E-06  8596   0.237E-02
   1 F= -.78822388E+03 E0= -.78821055E+03  d E =-.266588E-01

KTl3F4, as DFT relaxed it:
Pm; a 5.414, b 5.163, c 5.770, α 90.0, β 91.8, γ 90.0
K 1a 0.486 0.000 0.740
Tl 1a 0.968 0.000 0.247
Tl 1b 0.506 0.500 0.239
Tl 1b 0.010 0.500 0.783
F 1a 0.421 0.000 0.288
F 1b 0.066 0.500 0.369
F 1a 0.981 0.000 0.671
F 1b 0.562 0.500 0.662
K has 5 F at 2.62–2.76 Å; Tl has 4 F at 2.42–2.72 Å.

The relaxation of KTl3F4 on the coarser k-mesh, printed by the script:
step   energy/eV  volume/Å³  force/(eV/Å)  pressure/GPa  cycles
   1  -194.28159    166.709        0.0643        -0.882       9
   2  -194.29243    163.396         0.064        -0.365      11
   3  -194.29986    161.741        0.0129        -0.065      13
   4  -194.30011    161.233        0.0059         0.054      12

VASP's OSZICAR for KTl3F4, on the final 5×4×4 k-mesh:
       N       E                     dE             d eps       ncg     rms          rms(c)
DAV:   1    -0.194363494740E+03   -0.19436E+03   -0.23359E+00  4362   0.242E+01    0.194E+00
DAV:   2    -0.194302309946E+03    0.61185E-01   -0.30684E-01  5576   0.934E+00    0.594E-01
DAV:   3    -0.194302286227E+03    0.23719E-04   -0.40808E-02  5170   0.217E+00    0.325E-01
DAV:   4    -0.194302253081E+03    0.33146E-04   -0.45065E-03  5848   0.799E-01    0.153E-01
DAV:   5    -0.194302163067E+03    0.90015E-04   -0.88653E-04  5816   0.476E-01    0.678E-02
DAV:   6    -0.194302165084E+03   -0.20171E-05   -0.14935E-04  5232   0.150E-01    0.445E-02
DAV:   7    -0.194302161025E+03    0.40591E-05   -0.46761E-05  5136   0.964E-02    0.121E-02
DAV:   8    -0.194302163048E+03   -0.20234E-05   -0.57373E-06  3184   0.451E-02
   1 F= -.19430216E+03 E0= -.19430216E+03  d E =-.137326E-14

KTlF4, as DFT relaxed it:
P31; a 8.029, b 8.029, c 10.119, α 90.0, β 90.0, γ 120.0
K 3a 0.815 0.982 0.020
K 3a 0.657 0.157 0.712
Tl 3a 0.325 0.024 0.030
Tl 3a 0.514 0.839 0.360
F 3a 0.457 0.735 0.692
F 3a 0.156 0.461 0.838
F 3a 0.039 0.867 0.100
F 3a 0.529 0.386 0.638
F 3a 0.397 0.989 0.244
F 3a 0.809 0.010 0.273
F 3a 0.663 0.718 0.472
F 3a 0.678 0.129 0.459
K has 8 F at 2.53–2.94 Å; Tl has 7 F at 2.10–2.34 Å.

The relaxation of KTlF4 on the coarser k-mesh, printed by the script:
step   energy/eV  volume/Å³  force/(eV/Å)  pressure/GPa  cycles
   1  -519.93435    574.879        0.0431        -0.873       9
   2  -519.96448    563.458        0.0438         0.295      12
   3  -519.97505    564.898        0.0154         0.029      12

VASP's OSZICAR for KTlF4, on the final 4×4×3 k-mesh:
       N       E                     dE             d eps       ncg     rms          rms(c)
DAV:   1    -0.519952249360E+03   -0.51995E+03   -0.59730E+00  5320   0.175E+01    0.190E+00
DAV:   2    -0.519973181358E+03   -0.20932E-01   -0.72943E-01  6624   0.686E+00    0.159E+00
DAV:   3    -0.519975683222E+03   -0.25019E-02   -0.78481E-02  6864   0.146E+00    0.106E+00
DAV:   4    -0.519976041948E+03   -0.35873E-03   -0.95781E-03  6384   0.795E-01    0.244E-01
DAV:   5    -0.519976078646E+03   -0.36697E-04   -0.36662E-03  6728   0.525E-01    0.188E-01
DAV:   6    -0.519976166657E+03   -0.88012E-04   -0.79309E-04  7000   0.164E-01    0.143E-01
DAV:   7    -0.519976162671E+03    0.39867E-05   -0.31585E-04  5968   0.174E-01    0.574E-02
DAV:   8    -0.519976153225E+03    0.94455E-05   -0.73279E-05  4712   0.732E-02
   1 F= -.51997615E+03 E0= -.51997615E+03  d E =-.619842E-39

KTl4F5, as DFT relaxed it:
I4/m; a 8.872, b 8.872, c 5.189, α 90.0, β 90.0, γ 90.0
K 2a 0.000 0.000 0.000
Tl 8h 0.913 0.301 0.500
F 8h 0.860 0.253 0.000
F 2b 0.000 0.000 0.500
K has 6 F at 2.56–2.59 Å; Tl has 4 F at 2.47–2.78 Å.

The relaxation of KTl4F5 on the coarser k-mesh, printed by the script:
step   energy/eV  volume/Å³  force/(eV/Å)  pressure/GPa  cycles
   1   -253.2589     209.46        0.0279        -0.866       9
   2  -253.27226    205.299        0.0291        -0.228      12
   3  -253.28375     204.08         0.023         -0.04      12
   4  -253.28507    204.198         0.004         0.048      12

VASP's OSZICAR for KTl4F5, on the final 5×4×4 k-mesh:
       N       E                     dE             d eps       ncg     rms          rms(c)
DAV:   1    -0.253293404632E+03   -0.25329E+03   -0.19274E+00  6805   0.175E+01    0.114E+00
DAV:   2    -0.253287522761E+03    0.58819E-02   -0.17607E-01  8720   0.468E+00    0.593E-01
DAV:   3    -0.253285809652E+03    0.17131E-02   -0.13433E-02  8392   0.122E+00    0.312E-01
DAV:   4    -0.253285820539E+03   -0.10886E-04   -0.20350E-03  8312   0.514E-01    0.101E-01
DAV:   5    -0.253285856157E+03   -0.35618E-04   -0.21713E-04  8288   0.180E-01    0.617E-02
DAV:   6    -0.253285868181E+03   -0.12024E-04   -0.41158E-05  7560   0.638E-02    0.257E-02
DAV:   7    -0.253285869983E+03   -0.18016E-05   -0.54524E-06  4416   0.336E-02
   1 F= -.25328587E+03 E0= -.25328587E+03  d E =-.392953E-56

K5TlF6, as DFT relaxed it:
C2/m; a 6.515, b 11.282, c 6.513, α 90.0, β 109.5, γ 90.0
K 4h 0.500 0.665 0.500
K 4g 0.500 0.833 0.000
K 2d 0.500 0.000 0.500
Tl 2a 0.000 0.000 0.000
F 8j 0.256 0.829 0.255
F 4i 0.258 0.000 0.746
K has 6 F at 2.60–2.67 Å; Tl has 6 F at 2.72 Å.

The relaxation of K5TlF6 on the coarser k-mesh, printed by the script:
step   energy/eV  volume/Å³  force/(eV/Å)  pressure/GPa  cycles
   1  -143.56691     232.31         0.017        -0.982       8
   2  -143.58562    227.695        0.0191        -0.306      15
   3  -143.58724    225.612        0.0023         0.045      12

VASP's OSZICAR for K5TlF6, on the final 4×4×4 k-mesh:
       N       E                     dE             d eps       ncg     rms          rms(c)
DAV:   1    -0.143704540750E+03   -0.14370E+03   -0.37006E+00  4304   0.212E+01    0.281E+00
DAV:   2    -0.143586085386E+03    0.11846E+00   -0.46060E-01  5680   0.737E+00    0.983E-01
DAV:   3    -0.143587210567E+03   -0.11252E-02   -0.27460E-02  5312   0.149E+00    0.485E-01
DAV:   4    -0.143587276836E+03   -0.66269E-04   -0.30824E-03  5736   0.495E-01    0.155E-01
DAV:   5    -0.143587272210E+03    0.46264E-05   -0.53011E-04  5280   0.243E-01    0.104E-01
DAV:   6    -0.143587295582E+03   -0.23372E-04   -0.11060E-04  5752   0.958E-02    0.725E-02
DAV:   7    -0.143587284461E+03    0.11121E-04   -0.14277E-04  4536   0.916E-02    0.133E-02
DAV:   8    -0.143587283888E+03    0.57331E-06   -0.13329E-05  3648   0.353E-02
   1 F= -.14358728E+03 E0= -.14358728E+03  d E =-.601353E-72

K4TlF5, as DFT relaxed it:
I4; a 8.422, b 8.422, c 5.335, α 90.0, β 90.0, γ 90.0
K 8c 0.199 0.603 0.001
Tl 2a 0.000 0.000 0.996
F 8c 0.191 0.604 0.502
F 2a 0.000 0.000 0.484
K has 6 F at 2.61–2.68 Å; Tl has 6 F at 2.60–2.74 Å.

The relaxation of K4TlF5 on the coarser k-mesh, printed by the script:
step   energy/eV  volume/Å³  force/(eV/Å)  pressure/GPa  cycles
   1  -126.66288    194.873        0.0195        -1.002       9
   2  -126.67921    191.002        0.0206        -0.312      11
   3  -126.68128    189.208        0.0044         0.033      12

VASP's OSZICAR for K4TlF5, on the final 5×4×4 k-mesh:
       N       E                     dE             d eps       ncg     rms          rms(c)
DAV:   1    -0.126713532402E+03   -0.12671E+03   -0.22552E+00  5288   0.187E+01    0.170E+00
DAV:   2    -0.126681782517E+03    0.31750E-01   -0.20334E-01  7704   0.566E+00    0.897E-01
DAV:   3    -0.126681961957E+03   -0.17944E-03   -0.17156E-02  7504   0.126E+00    0.458E-01
DAV:   4    -0.126681857802E+03    0.10415E-03   -0.28737E-03  7576   0.506E-01    0.158E-01
DAV:   5    -0.126681828515E+03    0.29287E-04   -0.52922E-04  7350   0.296E-01    0.112E-01
DAV:   6    -0.126681850328E+03   -0.21813E-04   -0.13721E-04  7448   0.119E-01    0.770E-02
DAV:   7    -0.126681842346E+03    0.79819E-05   -0.11375E-04  6740   0.111E-01    0.111E-02
DAV:   8    -0.126681840977E+03    0.13688E-05   -0.40798E-06  3840   0.368E-02
   1 F= -.12668184E+03 E0= -.12668184E+03  d E =-.894257E-20

KF, as DFT relaxed it:
Fm-3m; a 5.276, b 5.276, c 5.276, α 90.0, β 90.0, γ 90.0
K 4a 0.000 0.000 0.000
F 4b 0.500 0.000 0.000
K has 6 F at 2.64 Å.

The relaxation of KF on the coarser k-mesh, printed by the script:
step  energy/eV  volume/Å³  force/(eV/Å)  pressure/GPa  cycles
   1  -16.89971     37.604             0        -0.816       6
   2  -16.90194     36.857             0        -0.117      10
   3  -16.90198     36.724             0         0.025      11

VASP's OSZICAR for KF, on the final 8×8×8 k-mesh:
       N       E                     dE             d eps       ncg     rms          rms(c)
DAV:   1    -0.169021127586E+02   -0.16902E+02   -0.27722E-01  1888   0.302E+00    0.615E-01
DAV:   2    -0.169016197374E+02    0.49302E-03   -0.69546E-03  2832   0.571E-01    0.346E-01
DAV:   3    -0.169018381862E+02   -0.21845E-03   -0.18264E-04  2000   0.720E-02    0.129E-01
DAV:   4    -0.169019300032E+02   -0.91817E-04   -0.39294E-05  2688   0.338E-02    0.686E-02
DAV:   5    -0.169019486802E+02   -0.18677E-04   -0.14893E-05  2144   0.218E-02    0.126E-02
DAV:   6    -0.169019486148E+02    0.65425E-07   -0.16052E-06  2656   0.810E-03
   1 F= -.16901949E+02 E0= -.16901949E+02  d E =-.115995E-15

Rb3TlF6, as DFT relaxed it:
P21/c; a 11.195, b 6.644, c 10.712, α 90.0, β 107.6, γ 90.0
Rb 4e 0.304 0.449 0.259
Rb 4e 0.327 0.945 0.114
Rb 4e 0.100 0.983 0.366
Tl 2a 0.000 0.500 0.500
Tl 2d 0.500 0.500 0.000
F 4e 0.122 0.198 0.142
F 4e 0.345 0.308 0.004
F 4e 0.882 0.996 0.125
F 4e 0.502 0.645 0.185
F 4e 0.352 0.796 0.397
F 4e 0.106 0.764 0.603
Rb has 8 or 10 F at 2.64–3.41 Å; Tl has 6 F at 2.14–2.22 Å.

The relaxation of Rb3TlF6 on the coarser k-mesh, printed by the script:
step   energy/eV  volume/Å³  force/(eV/Å)  pressure/GPa  cycles
   1  -575.59528     777.31         0.044        -0.618      13
   2  -575.63445    761.858        0.0397        -0.001      24
   3  -575.64373    759.484        0.0342        -0.064      21

VASP's OSZICAR for Rb3TlF6, on the final 4×3×2 k-mesh:
       N       E                     dE             d eps       ncg     rms          rms(c)
DAV:   1     0.639253818573E+04    0.63925E+04   -0.16088E+05  5328   0.192E+03
DAV:   2     0.885653738607E+03   -0.55069E+04   -0.50660E+04  6526   0.983E+02
DAV:   3    -0.572498908775E+03   -0.14582E+04   -0.13861E+04  8158   0.479E+02
DAV:   4    -0.716575844565E+03   -0.14408E+03   -0.14231E+03  9392   0.181E+02
DAV:   5    -0.726346941427E+03   -0.97711E+01   -0.97399E+01  9288   0.457E+01
DAV:   6    -0.728746120283E+03   -0.23992E+01   -0.23982E+01  9920   0.161E+01    0.124E+02
DAV:   7    -0.596300086025E+03    0.13245E+03   -0.26352E+01  8032   0.464E+01    0.859E+01
DAV:   8    -0.582732476781E+03    0.13568E+02   -0.12477E+01  9824   0.304E+01    0.589E+01
DAV:   9    -0.574878580188E+03    0.78539E+01   -0.35163E+01  9976   0.407E+01    0.310E+01
DAV:  10    -0.575884787606E+03   -0.10062E+01   -0.62514E+00  9128   0.921E+00    0.138E+01
DAV:  11    -0.575574719470E+03    0.31007E+00   -0.47070E+00  9568   0.133E+01    0.105E+01
DAV:  12    -0.575525245028E+03    0.49474E-01   -0.28041E-01  8784   0.223E+00    0.154E+01
DAV:  13    -0.575540324614E+03   -0.15080E-01   -0.65470E-02 10056   0.969E-01    0.154E+01
DAV:  14    -0.575819329396E+03   -0.27900E+00   -0.12223E+00  7456   0.897E+00    0.587E+01
DAV:  15    -0.575807805934E+03    0.11523E-01   -0.13605E+00  9032   0.481E+00    0.124E+02
DAV:  16    -0.575730200471E+03    0.77605E-01   -0.17464E-01  8600   0.182E+00    0.882E+01
DAV:  17    -0.575661737969E+03    0.68463E-01   -0.14604E+00  9272   0.582E+00    0.378E+01
DAV:  18    -0.575659479367E+03    0.22586E-02   -0.23643E-01  8224   0.148E+00    0.257E+01
DAV:  19    -0.575626868470E+03    0.32611E-01   -0.10850E-01  9336   0.145E+00    0.103E+01
DAV:  20    -0.575696045382E+03   -0.69177E-01   -0.26335E-01  9520   0.119E+00    0.639E+01
DAV:  21    -0.575656215103E+03    0.39830E-01   -0.72808E-02  8856   0.964E-01    0.465E+01
DAV:  22    -0.575637176261E+03    0.19039E-01   -0.13122E-01  9624   0.938E-01    0.169E+01
DAV:  23    -0.575641402883E+03   -0.42266E-02   -0.19585E-02  9624   0.780E-01    0.151E+01
DAV:  24    -0.575653011962E+03   -0.11609E-01   -0.13644E-01  9928   0.112E+00    0.153E+01
DAV:  25    -0.575647209327E+03    0.58026E-02   -0.15853E-02  8824   0.543E-01    0.803E+00
DAV:  26    -0.575644751867E+03    0.24575E-02   -0.11607E-02  9376   0.320E-01    0.104E+00
DAV:  27    -0.575646481602E+03   -0.17297E-02   -0.41258E-03  8208   0.295E-01    0.552E+00
DAV:  28    -0.575646502996E+03   -0.21394E-04   -0.13116E-03  8704   0.165E-01    0.561E+00
DAV:  29    -0.575646033390E+03    0.46961E-03   -0.18756E-03  8600   0.218E-01    0.383E+00
DAV:  30    -0.575646038010E+03   -0.46200E-05   -0.45127E-04  8192   0.128E-01    0.322E+00
DAV:  31    -0.575646121053E+03   -0.83043E-04   -0.13759E-03  8816   0.211E-01    0.239E+00
DAV:  32    -0.575646189542E+03   -0.68489E-04   -0.14290E-04  7232   0.720E-02    0.247E+00
DAV:  33    -0.575646150414E+03    0.39128E-04   -0.23533E-04  7376   0.974E-02    0.208E+00
DAV:  34    -0.575646193610E+03   -0.43196E-04   -0.19762E-04  8224   0.107E-01    0.202E+00
DAV:  35    -0.575646095525E+03    0.98085E-04   -0.41104E-04  8424   0.894E-02    0.426E-01
DAV:  36    -0.575646110596E+03   -0.15071E-04   -0.15257E-04  4200   0.366E-02    0.247E-01
DAV:  37    -0.575646107801E+03    0.27947E-05   -0.32419E-05  3560   0.345E-02
   1 F= -.57564611E+03 E0= -.57564611E+03  d E =-.288285E-27

K2RbTlF6, as DFT relaxed it:
P-1; a 6.390, b 10.532, c 10.998, α 80.4, β 73.2, γ 90.0
K 2i 0.351 0.140 0.199
K 2i 0.471 0.802 0.170
K 2i 0.141 0.699 0.831
K 2i 0.050 0.361 0.801
Rb 2i 0.716 0.569 0.604
Rb 2i 0.819 0.930 0.396
Tl 1a 0.000 0.000 0.000
Tl 2i 0.281 0.750 0.500
Tl 1e 0.500 0.500 0.000
F 2i 0.142 0.932 0.154
F 2i 0.364 0.476 0.847
F 2i 0.862 0.807 0.004
F 2i 0.364 0.692 0.998
F 2i 0.795 0.570 0.847
F 2i 0.711 0.025 0.152
F 2i 0.594 0.703 0.373
F 2i 0.111 0.687 0.373
F 2i 0.206 0.561 0.614
F 2i 0.325 0.939 0.386
F 2i 0.468 0.795 0.627
F 2i 0.987 0.815 0.626
K has 7 F at 2.54–2.93 Å; Rb has 10 or 11 F at 2.85–3.42 Å (uncounted ones from 3.44); Tl has 6 F at 2.14–2.20 Å.

The relaxation of K2RbTlF6 on the coarser k-mesh, printed by the script:
step   energy/eV  volume/Å³  force/(eV/Å)  pressure/GPa  cycles
   1  -514.39576    700.971        0.4236         1.197      12
   2  -514.39038    687.031        0.4307         1.796      17
   3  -514.52918    695.898        0.0818         0.201      16
   4  -514.53406    697.617        0.0315        -0.031      24

VASP's OSZICAR for K2RbTlF6, on the final 4×3×3 k-mesh:
       N       E                     dE             d eps       ncg     rms          rms(c)
DAV:   1    -0.514651959191E+03   -0.51465E+03   -0.97397E+00 11408   0.216E+01    0.356E+01
DAV:   2    -0.514538370263E+03    0.11359E+00   -0.96512E-01 15120   0.691E+00    0.238E+01
DAV:   3    -0.514541916345E+03   -0.35461E-02   -0.21148E-01 14488   0.253E+00    0.145E+01
DAV:   4    -0.514535636960E+03    0.62794E-02   -0.66716E-02 15840   0.136E+00    0.174E+00
DAV:   5    -0.514536951159E+03   -0.13142E-02   -0.13644E-02 15848   0.472E-01    0.334E+00
DAV:   6    -0.514537014279E+03   -0.63119E-04   -0.35489E-03 16040   0.308E-01    0.262E-01
DAV:   7    -0.514537084444E+03   -0.70165E-04   -0.14588E-03 15312   0.160E-01    0.225E+00
DAV:   8    -0.514536978107E+03    0.10634E-03   -0.48105E-04 14416   0.877E-02    0.123E+00
DAV:   9    -0.514536933536E+03    0.44571E-04   -0.29765E-04  9208   0.517E-02    0.902E-02
DAV:  10    -0.514536927346E+03    0.61895E-05   -0.92645E-05  9200   0.437E-02
   1 F= -.51453693E+03 E0= -.51453693E+03  d E =-.182959E-39

KRbHgF4, as DFT relaxed it:
P-62m; a 10.633, b 10.633, c 3.769, α 90.0, β 90.0, γ 120.0
K 3g 0.703 0.000 0.500
Rb 1a 0.000 0.000 0.000
Rb 2d 0.667 0.333 0.500
Hg 3f 0.661 0.661 0.000
F 6j 0.567 0.803 0.000
F 3g 0.534 0.534 0.500
F 3g 0.816 0.816 0.500
K has 7 F at 2.51–2.77 Å; Rb has 6 or 9 F at 2.72–3.09 Å; Hg has 6 F at 2.18–2.50 Å.

The relaxation of KRbHgF4 on the coarser k-mesh, printed by the script:
step   energy/eV  volume/Å³  force/(eV/Å)  pressure/GPa  cycles
   1  -302.85227    368.865        0.2903         0.844      17
   2  -302.83785    376.288         0.279         0.047      22
   3  -302.89185    369.019        0.0305         0.085      15

VASP's OSZICAR for KRbHgF4, on the final 6×3×3 k-mesh:
       N       E                     dE             d eps       ncg     rms          rms(c)
DAV:   1    -0.302991315778E+03   -0.30299E+03   -0.43288E+00  4328   0.142E+01    0.144E+01
DAV:   2    -0.302911043693E+03    0.80272E-01   -0.68647E-01  5280   0.795E+00    0.120E+01
DAV:   3    -0.302894985980E+03    0.16058E-01   -0.26510E-01  5704   0.403E+00    0.334E+00
DAV:   4    -0.302892561445E+03    0.24245E-02   -0.65209E-02  5456   0.228E+00    0.151E+00
DAV:   5    -0.302893029665E+03   -0.46822E-03   -0.13400E-02  5984   0.524E-01    0.126E+00
DAV:   6    -0.302893584591E+03   -0.55493E-03   -0.70901E-03  5720   0.855E-01    0.220E+00
DAV:   7    -0.302892426849E+03    0.11577E-02   -0.42877E-03  5296   0.736E-01    0.314E-01
DAV:   8    -0.302892473463E+03   -0.46614E-04   -0.25574E-03  5648   0.294E-01    0.150E-01
DAV:   9    -0.302892451602E+03    0.21861E-04   -0.34433E-04  5360   0.141E-01    0.131E-01
DAV:  10    -0.302892457245E+03   -0.56424E-05   -0.10646E-04  4480   0.430E-02    0.941E-02
DAV:  11    -0.302892454269E+03    0.29759E-05   -0.40603E-05  3304   0.401E-02
   1 F= -.30289245E+03 E0= -.30289245E+03  d E =-.157485E-36

Hg5Au6, as DFT relaxed it:
P63/mcm; a 7.065, b 7.065, c 10.178, α 90.0, β 90.0, γ 120.0
Hg 6g 0.588 0.000 0.250
Hg 4d 0.333 0.667 0.000
Au 12k 0.241 0.000 0.111
Hg has 10 or 12 neighbours at 2.83–3.32 Å; Au has 10 neighbours at 2.82–2.96 Å.

The relaxation of Hg5Au6 on the coarser k-mesh, printed by the script:
step    energy/eV  volume/Å³  force/(eV/Å)  pressure/GPa  cycles
   1  -1080.19698    450.865        0.0734        -2.544      10
   2  -1080.30827    438.461        0.0131        -0.206      11
   3  -1080.30699    437.312        0.0106          0.41      14
   4  -1080.30864    438.131        0.0058         0.196      15
   5   -1080.3089    438.376        0.0037         0.211      15
   6  -1080.30847     439.94        0.0047        -0.036      19

VASP's OSZICAR for Hg5Au6, on the final 6×6×4 k-mesh:
       N       E                     dE             d eps       ncg     rms          rms(c)
DAV:   1    -0.108060859545E+04   -0.10806E+04   -0.83397E+00 16404   0.202E+01    0.132E+01
DAV:   2    -0.108045363099E+04    0.15496E+00   -0.75827E-01 18436   0.565E+00    0.920E+00
DAV:   3    -0.108046102526E+04   -0.73943E-02   -0.32989E-01 19148   0.290E+00    0.114E+00
DAV:   4    -0.108044429066E+04    0.16735E-01   -0.75380E-02 16612   0.190E+00    0.524E-01
DAV:   5    -0.108044507689E+04   -0.78623E-03   -0.52506E-03 19820   0.401E-01    0.295E-01
DAV:   6    -0.108044513953E+04   -0.62640E-04   -0.40353E-04 18644   0.126E-01    0.111E-01
DAV:   7    -0.108044519340E+04   -0.53870E-04   -0.24204E-05  8236   0.394E-02    0.249E-02
DAV:   8    -0.108044519673E+04   -0.33289E-05   -0.60615E-06  6588   0.218E-02
   1 F= -.10804452E+04 E0= -.10804333E+04  d E =-.238421E-01
